# A search under pressure: Eu3LuMg

DFT here is VASP in r²SCAN+rVV10.

S688 at 5 GPa, as DFT relaxed it:
Pm; a 7.609, b 3.603, c 21.190, α 90.0, β 90.6, γ 90.0
Eu 1b 0.865 0.500 0.864
Eu 1a 0.634 0.000 0.125
Eu 1a 0.628 0.000 0.749
Eu 1b 0.873 0.500 0.237
Eu 1a 0.609 0.000 0.341
Eu 1a 0.631 0.000 0.575
Eu 1b 0.862 0.500 0.456
Eu 1a 0.143 0.000 0.766
Eu 1b 0.355 0.500 0.227
Eu 1a 0.126 0.000 0.348
Eu 1a 0.121 0.000 0.564
Eu 1b 0.383 0.500 0.461
Lu 1b 0.905 0.500 0.030
Lu 1a 0.595 0.000 0.961
Lu 1b 0.331 0.500 0.050
Lu 1a 0.169 0.000 0.939
Mg 1b 0.907 0.500 0.666
Mg 1b 0.415 0.500 0.855
Mg 1a 0.092 0.000 0.135
Mg 1b 0.355 0.500 0.663
Eu has 12 or 13 neighbours at 3.26–3.97 Å; Lu has 12 neighbours at 3.14–3.74 Å; Mg has 8 or 9 neighbours at 3.14–3.49 Å.

VASP's OSZICAR for S688 at 5 GPa, and the stress from its OUTCAR, to which the script adds a correction for the finite basis (the Pulay stress):
DAV:   6    -0.646465233639E+03   -0.21436E+01   -0.21283E+01 57300   0.107E+01    0.130E+02
DAV:   7    -0.598208361713E+03    0.48257E+02   -0.42144E+01 42675   0.272E+01    0.118E+02
DAV:   8    -0.619487125999E+03   -0.21279E+02   -0.85016E+00 51180   0.120E+01    0.938E+01
DAV:   9    -0.628224450646E+03   -0.87373E+01   -0.13091E+01 47400   0.137E+01    0.895E+01
DAV:  10    -0.629371670967E+03   -0.11472E+01   -0.35157E+00 50790   0.521E+00    0.939E+01
DAV:  11    -0.629587828864E+03   -0.21616E+00   -0.32285E+00 57330   0.501E+00    0.887E+01
DAV:  12    -0.630034427129E+03   -0.44660E+00   -0.79168E-01 54375   0.318E+00    0.949E+01
DAV:  13    -0.632671689793E+03   -0.26373E+01   -0.14413E+01 45645   0.153E+01    0.827E+01
DAV:  14    -0.633993865231E+03   -0.13222E+01   -0.28905E+01 52185   0.113E+01    0.712E+01
DAV:  15    -0.633053565446E+03    0.94030E+00   -0.20076E+00 47190   0.499E+00    0.630E+01
DAV:  16    -0.632829941111E+03    0.22362E+00   -0.32733E+00 51465   0.587E+00    0.594E+01
DAV:  17    -0.632826029045E+03    0.39121E-02   -0.26296E-01 49815   0.161E+00    0.570E+01
DAV:  18    -0.632678499830E+03    0.14753E+00   -0.57506E-01 56910   0.181E+00    0.554E+01
DAV:  19    -0.631844859982E+03    0.83364E+00   -0.24154E+00 47565   0.347E+00    0.453E+01
DAV:  20    -0.631410763681E+03    0.43410E+00   -0.21990E+00 48150   0.582E+00    0.357E+01
DAV:  21    -0.631554033154E+03   -0.14327E+00   -0.11271E+00 50505   0.346E+00    0.338E+01
DAV:  22    -0.631294796954E+03    0.25924E+00   -0.31962E-01 51555   0.230E+00    0.290E+01
DAV:  23    -0.631254816246E+03    0.39981E-01   -0.21062E-01 51765   0.265E+00    0.245E+01
DAV:  24    -0.631439007302E+03   -0.18419E+00   -0.13070E-01 49965   0.244E+00    0.225E+01
DAV:  25    -0.631307137838E+03    0.13187E+00   -0.42467E-01 49125   0.185E+00    0.172E+01
DAV:  26    -0.631324403563E+03   -0.17266E-01   -0.68867E-02 49665   0.178E+00    0.138E+01
DAV:  27    -0.631350522105E+03   -0.26119E-01   -0.19099E-02 51075   0.781E-01    0.126E+01
DAV:  28    -0.631350669887E+03   -0.14778E-03   -0.56282E-03 47475   0.276E-01    0.126E+01
DAV:  29    -0.631351776100E+03   -0.11062E-02   -0.15076E-03 60495   0.747E-02    0.126E+01
DAV:  30    -0.631345055452E+03    0.67206E-02   -0.85081E-04 53130   0.172E-01    0.125E+01
DAV:  31    -0.631344512088E+03    0.54336E-03   -0.29342E-04 54690   0.501E-02    0.125E+01
DAV:  32    -0.631327021129E+03    0.17491E-01   -0.35337E-03 49395   0.460E-01    0.127E+01
DAV:  33    -0.631328261889E+03   -0.12408E-02   -0.29685E-02 49230   0.113E+00    0.110E+01
DAV:  34    -0.631358278463E+03   -0.30017E-01   -0.18734E-02 48450   0.125E+00    0.933E+00
DAV:  35    -0.631371381647E+03   -0.13103E-01   -0.19068E-02 50940   0.110E+00    0.816E+00
DAV:  36    -0.631373952115E+03   -0.25705E-02   -0.31828E-02 48270   0.144E+00    0.787E+00
DAV:  37    -0.631381460497E+03   -0.75084E-02   -0.14618E-02 49800   0.929E-01    0.817E+00
DAV:  38    -0.631384347651E+03   -0.28872E-02   -0.15062E-02 50550   0.146E+00    0.869E+00
DAV:  39    -0.631400386940E+03   -0.16039E-01   -0.65792E-02 48120   0.210E+00    0.895E+00
DAV:  40    -0.631399859323E+03    0.52762E-03   -0.18265E-02 50925   0.611E-01    0.962E+00
DAV:  41    -0.631400770880E+03   -0.91156E-03   -0.26646E-03 48660   0.264E-01    0.940E+00
DAV:  42    -0.631400368754E+03    0.40213E-03   -0.11696E-03 51615   0.311E-01    0.976E+00
DAV:  43    -0.631400097986E+03    0.27077E-03   -0.59056E-04 52650   0.169E-01    0.940E+00
DAV:  44    -0.631399571318E+03    0.52667E-03   -0.21159E-03 52140   0.349E-01    0.845E+00
DAV:  45    -0.631399526343E+03    0.44975E-04   -0.39724E-03 48990   0.550E-01    0.695E+00
DAV:  46    -0.631400338769E+03   -0.81243E-03   -0.36724E-03 51330   0.791E-01    0.504E+00
DAV:  47    -0.631401782311E+03   -0.14435E-02   -0.62496E-03 48645   0.968E-01    0.332E+00
DAV:  48    -0.631401808934E+03   -0.26624E-04   -0.21422E-03 53580   0.557E-01    0.238E+00
DAV:  49    -0.631402504147E+03   -0.69521E-03   -0.26269E-03 50265   0.806E-01    0.200E+00
DAV:  50    -0.631402151393E+03    0.35275E-03   -0.48417E-03 50970   0.936E-01    0.105E+00
DAV:  51    -0.631401819374E+03    0.33202E-03   -0.26243E-03 50205   0.335E-01    0.820E-01
DAV:  52    -0.631401175681E+03    0.64369E-03   -0.23435E-03 49365   0.442E-01    0.600E-01
DAV:  53    -0.631401586945E+03   -0.41126E-03   -0.15651E-03 49545   0.327E-01    0.557E-01
DAV:  54    -0.631401804257E+03   -0.21731E-03   -0.63906E-04 53805   0.175E-01    0.634E-01
DAV:  55    -0.631402262513E+03   -0.45826E-03   -0.13028E-03 48270   0.316E-01    0.476E-01
DAV:  56    -0.631402447669E+03   -0.18516E-03   -0.46426E-04 51480   0.158E-01    0.456E-01
DAV:  57    -0.631402452984E+03   -0.53147E-05   -0.54015E-04 48165   0.224E-01    0.361E-01
DAV:  58    -0.631402681377E+03   -0.22839E-03   -0.47393E-04 44865   0.108E-01    0.223E-01
DAV:  59    -0.631402711763E+03   -0.30386E-04   -0.13165E-04 46065   0.939E-02    0.173E-01
DAV:  60    -0.631402715029E+03   -0.32658E-05   -0.13983E-04 48255   0.857E-02    0.139E-01
DAV:  61    -0.631402749628E+03   -0.34599E-04   -0.14205E-04 43575   0.677E-02    0.133E-01
DAV:  62    -0.631402769118E+03   -0.19491E-04   -0.68769E-05 44865   0.567E-02    0.176E-01
DAV:  63    -0.631402783478E+03   -0.14359E-04   -0.18045E-05 31590   0.200E-02    0.204E-01
DAV:  64    -0.631402783469E+03    0.86584E-08   -0.53233E-06 19620   0.968E-03
   1 F= -.63140278E+03 E0= -.63134723E+03  d E =-.111115E+00  mag=    92.3741
  in kB      41.37302    41.28267    41.71287     0.00000     0.00000    -0.03259
  external pressure =       41.46 kB  Pullay stress =        0.00 kB

Lu at 5 GPa, as DFT relaxed it:
P63/mmc; a 3.406, b 3.406, c 5.237, α 90.0, β 90.0, γ 120.0
Lu 2c 0.333 0.667 0.250
Lu has 12 neighbours at 3.27–3.41 Å.

VASP's OSZICAR for Lu at 5 GPa, and the stress from its OUTCAR, to which the script adds a correction for the finite basis (the Pulay stress):
       N       E                     dE             d eps       ncg     rms          rms(c)
DAV:   1    -0.745265796992E+02   -0.74527E+02   -0.63064E-01  6752   0.592E+00    0.698E-01
DAV:   2    -0.745159143769E+02    0.10665E-01   -0.79902E-02  7376   0.313E+00    0.217E-01
DAV:   3    -0.745187066348E+02   -0.27923E-02   -0.55744E-03  6848   0.455E-01    0.171E-01
DAV:   4    -0.745209822623E+02   -0.22756E-02   -0.20117E-03  7880   0.245E-01    0.621E-02
DAV:   5    -0.745211494989E+02   -0.16724E-03   -0.10135E-04  6488   0.849E-02    0.222E-02
DAV:   6    -0.745212030049E+02   -0.53506E-04   -0.14127E-05  7024   0.217E-02    0.347E-03
DAV:   7    -0.745211905585E+02    0.12446E-04   -0.18661E-06  5784   0.767E-03    0.132E-03
DAV:   8    -0.745211908039E+02   -0.24535E-06   -0.12350E-07  3496   0.283E-03
   1 F= -.74521191E+02 E0= -.74513133E+02  d E =-.161159E-01
  in kB      47.04331    47.04331    53.92746    -0.00000    -0.00000    -0.00000
  external pressure =       49.34 kB  Pullay stress =        0.00 kB

Eu at 5 GPa, as DFT relaxed it:
P63/mmc; a 3.623, b 3.623, c 5.769, α 90.0, β 90.0, γ 120.0
Eu 2d 0.333 0.667 0.750
Eu has 12 neighbours at 3.56–3.62 Å.

VASP's OSZICAR for Eu at 5 GPa, and the stress from its OUTCAR, to which the script adds a correction for the finite basis (the Pulay stress):
       N       E                     dE             d eps       ncg     rms          rms(c)
DAV:   1     0.328695254120E+03    0.32870E+03   -0.15960E+04 10864   0.146E+03
DAV:   2    -0.852189518187E+01   -0.33722E+03   -0.30107E+03 10472   0.302E+02
DAV:   3    -0.739750191125E+02   -0.65453E+02   -0.59655E+02 12128   0.136E+02
DAV:   4    -0.783892028371E+02   -0.44142E+01   -0.42293E+01 14216   0.430E+01
DAV:   5    -0.786776838060E+02   -0.28848E+00   -0.28592E+00 17744   0.723E+00
DAV:   6    -0.787030301010E+02   -0.25346E-01   -0.25302E-01 16232   0.220E+00    0.529E+01
DAV:   7    -0.769148445270E+02    0.17882E+01   -0.11279E+01 14720   0.368E+01    0.405E+01
DAV:   8    -0.775975355620E+02   -0.68269E+00   -0.22289E+00 13840   0.149E+01    0.297E+01
DAV:   9    -0.776868204700E+02   -0.89285E-01   -0.11286E+00 15736   0.102E+01    0.362E+01
DAV:  10    -0.788176889580E+02   -0.11309E+01   -0.52713E+00 13200   0.274E+01    0.181E+01
DAV:  11    -0.790211186473E+02   -0.20343E+00   -0.53088E-01 16536   0.478E+00    0.261E+01
DAV:  12    -0.779623756025E+02    0.10587E+01   -0.11569E+00 13640   0.117E+01    0.105E+01
DAV:  13    -0.778328808559E+02    0.12949E+00   -0.19191E-01 16392   0.427E+00    0.909E+00
DAV:  14    -0.777680059433E+02    0.64875E-01   -0.34913E-02 16112   0.196E+00    0.595E+00
DAV:  15    -0.776859998177E+02    0.82006E-01   -0.64618E-02 13984   0.306E+00    0.419E+00
DAV:  16    -0.776682867760E+02    0.17713E-01   -0.34768E-02 16224   0.182E+00    0.320E+00
DAV:  17    -0.776682658841E+02    0.20892E-04   -0.77126E-03 17256   0.607E-01    0.131E+00
DAV:  18    -0.776678547640E+02    0.41112E-03   -0.16884E-03 16920   0.345E-01    0.806E-01
DAV:  19    -0.776678470659E+02    0.76981E-05   -0.72634E-04 16280   0.256E-01    0.291E-01
DAV:  20    -0.776678803473E+02   -0.33281E-04   -0.18708E-04 18152   0.670E-02    0.207E-01
DAV:  21    -0.776678791002E+02    0.12471E-05   -0.49904E-05 16800   0.586E-02    0.648E-02
DAV:  22    -0.776678790585E+02    0.41686E-07   -0.85954E-06 15520   0.292E-02    0.203E-02
DAV:  23    -0.776678800553E+02   -0.99676E-06   -0.15755E-06 11632   0.599E-03    0.142E-02
DAV:  24    -0.776678799244E+02    0.13089E-06   -0.71606E-07  8528   0.852E-03
   1 F= -.77667880E+02 E0= -.77659360E+02  d E =-.170407E-01  mag=    15.6985
  in kB      39.24746    39.24746    37.48378     0.00000    -0.00000     0.00000
  external pressure =       38.66 kB  Pullay stress =        0.00 kB

EuMg2 at 5 GPa, as DFT relaxed it:
P63/mmc; a 5.965, b 5.965, c 9.832, α 90.0, β 90.0, γ 120.0
Eu 4f 0.667 0.333 0.939
Mg 2a 0.000 0.000 0.000
Mg 6h 0.168 0.336 0.750
Eu has 16 neighbours at 3.50–3.72 Å; Mg has 12 neighbours at 2.96–3.52 Å.

VASP's OSZICAR for EuMg2 at 5 GPa, and the stress from its OUTCAR, to which the script adds a correction for the finite basis (the Pulay stress):
       N       E                     dE             d eps       ncg     rms          rms(c)
DAV:   1     0.863846597817E+03    0.86385E+03   -0.35948E+04  7680   0.133E+03
DAV:   2     0.408200648864E+02   -0.82303E+03   -0.75803E+03  8440   0.316E+02
DAV:   3    -0.168260433265E+03   -0.20908E+03   -0.19094E+03  8600   0.168E+02
DAV:   4    -0.190730137304E+03   -0.22470E+02   -0.21539E+02 12120   0.674E+01
DAV:   5    -0.191712498066E+03   -0.98236E+00   -0.97468E+00 13104   0.148E+01
DAV:   6    -0.191831526468E+03   -0.11903E+00   -0.11873E+00 14928   0.356E+00    0.776E+01
DAV:   7    -0.185691727966E+03    0.61398E+01   -0.22203E+01 11712   0.274E+01    0.527E+01
DAV:   8    -0.189820991275E+03   -0.41293E+01   -0.11326E+01 12432   0.182E+01    0.666E+01
DAV:   9    -0.190338526251E+03   -0.51753E+00   -0.15237E+00 12248   0.426E+00    0.638E+01
DAV:  10    -0.188932048212E+03    0.14065E+01   -0.13401E+00 13032   0.722E+00    0.409E+01
DAV:  11    -0.195728196121E+03   -0.67961E+01   -0.72737E+00 12504   0.154E+01    0.993E+01
DAV:  12    -0.188271801017E+03    0.74564E+01   -0.57945E+00 12264   0.153E+01    0.702E+01
DAV:  13    -0.188521074144E+03   -0.24927E+00   -0.94611E-01 11416   0.530E+00    0.915E+01
DAV:  14    -0.188909961489E+03   -0.38889E+00   -0.49593E-01 12072   0.571E+00    0.782E+01
DAV:  15    -0.189380163831E+03   -0.47020E+00   -0.79085E-01 12464   0.645E+00    0.117E+02
DAV:  16    -0.189792373337E+03   -0.41221E+00   -0.26999E-01 12872   0.418E+00    0.127E+02
DAV:  17    -0.189983781175E+03   -0.19141E+00   -0.81913E-02 13064   0.250E+00    0.129E+02
DAV:  18    -0.190013215679E+03   -0.29435E-01   -0.22361E-02 12728   0.933E-01    0.129E+02
DAV:  19    -0.190018945166E+03   -0.57295E-02   -0.36048E-03 14720   0.158E-01    0.129E+02
DAV:  20    -0.190035896840E+03   -0.16952E-01   -0.11630E-03 13728   0.222E-01    0.130E+02
DAV:  21    -0.189968576857E+03    0.67320E-01   -0.24969E-03 12072   0.351E-01    0.127E+02
DAV:  22    -0.189875978267E+03    0.92599E-01   -0.65705E-03 11744   0.609E-01    0.124E+02
DAV:  23    -0.189109912725E+03    0.76607E+00   -0.66808E-01 12032   0.644E+00    0.973E+01
DAV:  24    -0.188852972583E+03    0.25694E+00   -0.38186E-01 13216   0.456E+00    0.832E+01
DAV:  25    -0.188808327699E+03    0.44645E-01   -0.81314E-02 13488   0.180E+00    0.785E+01
DAV:  26    -0.188798490619E+03    0.98371E-02   -0.15136E-02 13664   0.573E-01    0.767E+01
DAV:  27    -0.188776687072E+03    0.21804E-01   -0.61225E-03 12160   0.580E-01    0.786E+01
DAV:  28    -0.188838318006E+03   -0.61631E-01   -0.64301E-02 12456   0.220E+00    0.687E+01
DAV:  29    -0.188858318749E+03   -0.20001E-01   -0.12608E-02 11952   0.696E-01    0.648E+01
DAV:  30    -0.188855645256E+03    0.26735E-02   -0.15896E-02 12512   0.817E-01    0.622E+01
DAV:  31    -0.188907732345E+03   -0.52087E-01   -0.70501E-02 11808   0.130E+00    0.466E+01
DAV:  32    -0.188974675865E+03   -0.66944E-01   -0.10508E-01 11920   0.215E+00    0.203E+01
DAV:  33    -0.188995566215E+03   -0.20890E-01   -0.37774E-02 11960   0.109E+00    0.850E+00
DAV:  34    -0.188995139440E+03    0.42677E-03   -0.12442E-02 12696   0.576E-01    0.498E+00
DAV:  35    -0.188993750246E+03    0.13892E-02   -0.10670E-02 11616   0.629E-01    0.253E+00
DAV:  36    -0.188993580364E+03    0.16988E-03   -0.32678E-03 12640   0.328E-01    0.182E+00
DAV:  37    -0.188991752563E+03    0.18278E-02   -0.35393E-03 11872   0.410E-01    0.779E-01
DAV:  38    -0.188991367033E+03    0.38553E-03   -0.20745E-03 12072   0.277E-01    0.186E-01
DAV:  39    -0.188991587384E+03   -0.22035E-03   -0.58599E-04 14184   0.110E-01    0.127E-01
DAV:  40    -0.188991670609E+03   -0.83226E-04   -0.15894E-04 13120   0.771E-02    0.166E-01
DAV:  41    -0.188991703591E+03   -0.32982E-04   -0.66376E-05 12552   0.571E-02    0.111E-01
DAV:  42    -0.188991694005E+03    0.95860E-05   -0.25373E-05 10792   0.291E-02    0.268E-02
DAV:  43    -0.188991697177E+03   -0.31715E-05   -0.46262E-06  7872   0.170E-02
   1 F= -.18899170E+03 E0= -.18896186E+03  d E =-.596774E-01  mag=    29.8825
  in kB      48.00837    48.00837    40.69654     0.00000     0.00000     0.00000
  external pressure =       45.57 kB  Pullay stress =        0.00 kB
